# Local structure and the atoms' vibrations: Rb3Li2Tl2Ag2Sb9O27, polymorph S10

The nominal charges in Rb3Li2Tl2Ag2Sb9O27 are Rb +1, Li +1, Tl +1, Ag +1, Sb +5 and O -2.

Local structure and the atoms' vibrations of polymorph S10: near contacts, from the learned potential's harmonic phonons
| Pair | Contacts in the primitive cell | Mean length (Å) | Static variance (Å²) | Thermal σ² at 20 K (Å²) | At 300 K | Range of lengths (Å) | Range of σ² at 300 K |
| --- | --- | --- | --- | --- | --- | --- | --- |
| Li–O | 8 | 1.924 | 0.0089 | 0.0071 | 0.0095 | 1.815 to 2.120 | 0.0067 to 0.0165 |
| Rb–Li | 1 | 2.863 | 0.0000 | 0.0067 | 0.0151 | 2.863 to 2.863 | 0.0151 to 0.0151 |
| Li–Ag | 1 | 2.454 | 0.0000 | 0.0056 | 0.0098 | 2.454 to 2.454 | 0.0098 to 0.0098 |
| Rb–O | 24 | 3.014 | 0.0453 | 0.0049 | 0.0183 | 2.705 to 3.428 | 0.0101 to 0.0367 |
| Ag–O | 10 | 2.479 | 0.0315 | 0.0049 | 0.0167 | 2.264 to 2.841 | 0.0081 to 0.0314 |
| Sb–O | 54 | 1.989 | 0.0006 | 0.0021 | 0.0027 | 1.938 to 2.046 | 0.0022 to 0.0033 |
| Tl–O | 11 | 2.726 | 0.0156 | 0.0051 | 0.0221 | 2.523 to 2.898 | 0.0083 to 0.0467 |
| Tl–Ag | 2 | 3.106 | 0.0058 | 0.0046 | 0.0374 | 3.030 to 3.182 | 0.0274 to 0.0473 |

The atoms' vibrations in S10, where β is the reduced partition function ratio for a nominal isotope one unit heavier than the element's mean mass
| Element | Kinetic energy at 300 K (meV) | Mean force constant (N/m) | 1000 ln β per mass unit at 300 K | At 600 K |
| --- | --- | --- | --- | --- |
| Li | 55.68 | 103 | 82.36 | 22.22 |
| O | 55.18 | 235 | 37.33 | 10.17 |
| Rb | 39.41 | 44 | 0.28 | 0.07 |
| Ag | 39.57 | 69 | 0.28 | 0.07 |
| Sb | 44.41 | 587 | 1.77 | 0.47 |
| Tl | 39.09 | 51 | 0.06 | 0.01 |

Limits and warnings
The motion is harmonic, so the peaks are symmetric. These values have no error bar of their own.
With the force constants interpolated between the supercell's own wave vectors, S10 has imaginary modes down to 0.53i THz, which are left out of any sum that meets them. At q = (−1/12, 1/6, 1/12) in the conventional cell's reciprocal axes, interpolation gives 0.52i THz, and a supercell that holds that wave vector gives 0.36 THz. So that mode is an artefact of the interpolation. False softness tends to overstate the atoms' thermal motion, and makes other values that hang on the lowest modes less sure.
For Tl in S10 45% of the rms force isn't harmonic at 300 K, so that element's motion is rough from there.
No separate long-range electric term is added to the phonons, so the splitting of longitudinal from transverse optical modes is missing at Γ and rough near it.

Wall time and hardware
The phonons, the pair distributions and the neutron spectra together, in the learned potential, for S10 (45 atoms in the cell): 77 s on one H100 and 20 CPU cores, both shared with up to five other calculations.
